# A search under pressure: Ba5Mg4Br18

DFT here is VASP in r²SCAN+rVV10.

S4 at 5 GPa, as DFT relaxed it:
P-1; a 8.674, b 9.041, c 9.655, α 77.3, β 76.9, γ 88.5
Ba 2i 0.902 0.732 0.575
Ba 2i 0.731 0.448 0.171
Ba 1a 0.000 0.000 0.000
Mg 2i 0.448 0.009 0.686
Mg 2i 0.313 0.714 0.225
Br 2i 0.348 0.836 0.945
Br 2i 0.059 0.310 0.094
Br 2i 0.012 0.678 0.243
Br 2i 0.250 0.570 0.497
Br 2i 0.526 0.791 0.558
Br 2i 0.367 0.457 0.160
Br 2i 0.736 0.015 0.731
Br 2i 0.844 0.031 0.345
Br 2i 0.382 0.226 0.817
Ba has 9 or 12 Br at 3.08–3.82 Å; Mg has 6 Br at 2.54–2.66 Å.

VASP's OSZICAR for S4 at 5 GPa, and the stress from its OUTCAR, to which the script adds a correction for the finite basis (the Pulay stress):
       N       E                     dE             d eps       ncg     rms          rms(c)
DAV:   1    -0.444609916186E+03   -0.44461E+03   -0.63079E+00  4048   0.896E+00    0.162E+00
DAV:   2    -0.444610410273E+03   -0.49409E-03   -0.48111E-01  5736   0.308E+00    0.114E+00
DAV:   3    -0.444572887237E+03    0.37523E-01   -0.23515E-01  4800   0.122E+00    0.326E-01
DAV:   4    -0.444573022043E+03   -0.13481E-03   -0.37977E-02  4864   0.602E-01    0.213E-01
DAV:   5    -0.444573246600E+03   -0.22456E-03   -0.19591E-03  5368   0.176E-01    0.128E-01
DAV:   6    -0.444572921012E+03    0.32559E-03   -0.10255E-03  4736   0.848E-02    0.351E-02
DAV:   7    -0.444572921473E+03   -0.46074E-06   -0.29082E-04  5176   0.464E-02    0.152E-02
DAV:   8    -0.444572921227E+03    0.24651E-06   -0.20977E-05  3208   0.174E-02
   1 F= -.44457292E+03 E0= -.44457292E+03  d E =-.129749E-27
  in kB      49.87712    49.64719    49.83109     0.15043     0.16298    -0.00722
  external pressure =       49.79 kB  Pullay stress =        0.00 kB

P3 at 5 GPa, as DFT relaxed it:
R3; a 12.340, b 12.340, c 16.236, α 90.0, β 90.0, γ 120.0
Ba 3a 0.333 0.667 0.672
Ba 9b 0.641 0.976 0.180
Ba 3a 0.333 0.667 0.350
Mg 9b 0.328 0.003 0.268
Mg 3a 0.333 0.667 0.935
Br 9b 0.562 0.795 0.000
Br 9b 0.186 0.813 0.357
Br 9b 0.537 0.039 0.345
Br 9b 0.487 0.650 0.185
Br 9b 0.392 0.856 0.520
Br 9b 0.814 0.864 0.162
Ba has 9 or 10 Br at 3.08–3.51 Å; Mg has 6 Br at 2.56–2.73 Å.

VASP's OSZICAR for P3 at 5 GPa, and the stress from its OUTCAR, to which the script adds a correction for the finite basis (the Pulay stress):
       N       E                     dE             d eps       ncg     rms          rms(c)
DAV:   1    -0.444167949120E+03   -0.44417E+03   -0.62559E+00  1728   0.895E+00    0.163E+00
DAV:   2    -0.444165367683E+03    0.25814E-02   -0.48655E-01  2456   0.302E+00    0.114E+00
DAV:   3    -0.444126092695E+03    0.39275E-01   -0.23342E-01  2040   0.121E+00    0.327E-01
DAV:   4    -0.444126651809E+03   -0.55911E-03   -0.41240E-02  2008   0.647E-01    0.209E-01
DAV:   5    -0.444127220239E+03   -0.56843E-03   -0.22700E-03  2360   0.175E-01    0.135E-01
DAV:   6    -0.444126759195E+03    0.46104E-03   -0.99834E-04  2064   0.870E-02    0.408E-02
DAV:   7    -0.444126751997E+03    0.71975E-05   -0.43709E-04  2312   0.525E-02    0.158E-02
DAV:   8    -0.444126754089E+03   -0.20915E-05   -0.29136E-05  1520   0.175E-02
   1 F= -.44412675E+03 E0= -.44412675E+03  d E =-.173141E-17
  in kB      49.58946    49.58946    49.80348    -0.00000    -0.00000     0.00000
  external pressure =       49.66 kB  Pullay stress =        0.00 kB

S348 at 5 GPa, as DFT relaxed it:
R3; a 12.396, b 12.396, c 16.096, α 90.0, β 90.0, γ 120.0
Ba 9b 0.668 0.667 0.141
Ba 3a 0.333 0.667 0.976
Ba 3a 0.333 0.667 0.295
Mg 9b 0.991 0.663 0.231
Mg 3a 0.333 0.667 0.579
Br 9b 0.463 0.961 0.973
Br 9b 0.198 0.709 0.468
Br 9b 0.287 0.483 0.820
Br 9b 0.520 0.813 0.134
Br 9b 0.472 0.956 0.306
Br 9b 0.126 0.895 0.976
Ba has 9 Br at 3.07–3.50 Å; Mg has 6 Br at 2.51–2.70 Å.

VASP's OSZICAR for S348 at 5 GPa, and the stress from its OUTCAR, to which the script adds a correction for the finite basis (the Pulay stress):
       N       E                     dE             d eps       ncg     rms          rms(c)
DAV:   1    -0.444112412691E+03   -0.44411E+03   -0.61846E+00  1704   0.889E+00    0.159E+00
DAV:   2    -0.444111311906E+03    0.11008E-02   -0.48894E-01  2448   0.307E+00    0.114E+00
DAV:   3    -0.444074319447E+03    0.36992E-01   -0.23805E-01  2064   0.123E+00    0.338E-01
DAV:   4    -0.444074065513E+03    0.25393E-03   -0.42232E-02  2016   0.648E-01    0.211E-01
DAV:   5    -0.444074608015E+03   -0.54250E-03   -0.21196E-03  2304   0.175E-01    0.129E-01
DAV:   6    -0.444074160241E+03    0.44777E-03   -0.12594E-03  2064   0.939E-02    0.322E-02
DAV:   7    -0.444074173070E+03   -0.12829E-04   -0.27330E-04  2264   0.466E-02    0.142E-02
DAV:   8    -0.444074173778E+03   -0.70786E-06   -0.17128E-05  1224   0.157E-02
   1 F= -.44407417E+03 E0= -.44407417E+03  d E =-.773426E-24
  in kB      49.68080    49.68080    50.03740    -0.00000    -0.00000    -0.00000
  external pressure =       49.80 kB  Pullay stress =        0.00 kB

S1 at 5 GPa, as DFT relaxed it:
P1; a 6.807, b 7.235, c 15.524, α 77.2, β 78.1, γ 89.4
Ba 0.956 0.020 0.063
Ba 0.491 0.524 0.081
Ba 0.609 0.817 0.737
Ba 0.167 0.330 0.730
Ba 0.810 0.849 0.387
Mg 0.050 0.662 0.898
Mg 0.716 0.322 0.556
Mg 0.271 0.239 0.439
Mg 0.395 0.006 0.236
Br 0.065 0.501 0.507
Br 0.034 0.566 0.068
Br 0.634 0.397 0.399
Br 0.730 0.855 0.926
Br 0.168 0.284 0.283
Br 0.638 0.735 0.212
Br 0.716 0.211 0.216
Br 0.524 0.619 0.586
Br 0.372 0.474 0.875
Br 0.127 0.768 0.235
Br 0.840 0.358 0.915
Br 0.066 0.751 0.725
Br 0.260 0.977 0.876
Br 0.353 0.902 0.409
Br 0.715 0.248 0.726
Br 0.412 0.108 0.065
Br 0.389 0.101 0.595
Br 0.919 0.024 0.538
Ba has 8 or 9 Br at 3.01–3.75 Å; Mg has 6 Br at 2.53–2.83 Å.

VASP's OSZICAR for S1 at 5 GPa, and the stress from its OUTCAR, to which the script adds a correction for the finite basis (the Pulay stress):
       N       E                     dE             d eps       ncg     rms          rms(c)
DAV:   1    -0.444343774899E+03   -0.44434E+03   -0.60917E+00  5720   0.896E+00    0.160E+00
DAV:   2    -0.444344751276E+03   -0.97638E-03   -0.51317E-01  8160   0.300E+00    0.115E+00
DAV:   3    -0.444304528093E+03    0.40223E-01   -0.17360E-01  6824   0.114E+00    0.281E-01
DAV:   4    -0.444307624047E+03   -0.30960E-02   -0.39740E-02  7032   0.570E-01    0.201E-01
DAV:   5    -0.444307891848E+03   -0.26780E-03   -0.22394E-03  7992   0.182E-01    0.126E-01
DAV:   6    -0.444307422569E+03    0.46928E-03   -0.15509E-03  6760   0.108E-01    0.250E-02
DAV:   7    -0.444307452258E+03   -0.29690E-04   -0.24413E-04  7232   0.523E-02    0.157E-02
DAV:   8    -0.444307457638E+03   -0.53800E-05   -0.47595E-05  6360   0.204E-02
   1 F= -.44430746E+03 E0= -.44430746E+03  d E =-.286460E-11
  in kB      49.52315    48.97663    50.40780     0.04389     0.04247     0.15270
  external pressure =       49.64 kB  Pullay stress =        0.00 kB

BaBr2 at 5 GPa, as DFT relaxed it:
P-62m; a 8.213, b 8.213, c 4.594, α 90.0, β 90.0, γ 120.0
Ba 1a 0.000 0.000 0.000
Ba 2d 0.333 0.667 0.500
Br 3g 0.743 0.000 0.500
Br 3f 0.591 0.591 0.000
Ba has 9 Br at 3.10–3.38 Å.

VASP's OSZICAR for BaBr2 at 5 GPa, and the stress from its OUTCAR, to which the script adds a correction for the finite basis (the Pulay stress):
       N       E                     dE             d eps       ncg     rms          rms(c)
DAV:   1    -0.183018915009E+03   -0.18302E+03   -0.24048E+00  1120   0.861E+00    0.108E+00
DAV:   2    -0.183018444367E+03    0.47064E-03   -0.18151E-01  1576   0.278E+00    0.769E-01
DAV:   3    -0.183005456990E+03    0.12987E-01   -0.90019E-02  1392   0.119E+00    0.223E-01
DAV:   4    -0.183005078313E+03    0.37868E-03   -0.16168E-02  1440   0.604E-01    0.138E-01
DAV:   5    -0.183005315147E+03   -0.23683E-03   -0.55814E-04  1544   0.150E-01    0.718E-02
DAV:   6    -0.183005252992E+03    0.62155E-04   -0.59889E-04  1360   0.974E-02    0.171E-02
DAV:   7    -0.183005255974E+03   -0.29826E-05   -0.92239E-05  1488   0.511E-02    0.112E-02
DAV:   8    -0.183005254496E+03    0.14779E-05   -0.51667E-06   928   0.112E-02
   1 F= -.18300525E+03 E0= -.18300525E+03  d E =-.355035E-20
  in kB      49.76846    49.76846    49.55512     0.00000    -0.00000     0.00000
  external pressure =       49.70 kB  Pullay stress =        0.00 kB

MgBr2 at 5 GPa, as DFT relaxed it:
P-3m1; a 3.696, b 3.696, c 5.805, α 90.0, β 90.0, γ 120.0
Mg 1a 0.000 0.000 0.000
Br 2d 0.667 0.333 0.257
Mg has 6 Br at 2.61 Å.

VASP's OSZICAR for MgBr2 at 5 GPa, and the stress from its OUTCAR, to which the script adds a correction for the finite basis (the Pulay stress):
       N       E                     dE             d eps       ncg     rms          rms(c)
DAV:   1    -0.351775246875E+02   -0.35178E+02   -0.70917E-01  1824   0.268E+00    0.386E-01
DAV:   2    -0.351703140672E+02    0.72106E-02   -0.25529E-02  2512   0.502E-01    0.193E-01
DAV:   3    -0.351690414447E+02    0.12726E-02   -0.86639E-03  2144   0.234E-01    0.745E-02
DAV:   4    -0.351690668505E+02   -0.25406E-04   -0.40494E-04  2320   0.730E-02    0.254E-02
DAV:   5    -0.351690640858E+02    0.27647E-05   -0.60714E-05  2384   0.273E-02    0.602E-03
DAV:   6    -0.351690636108E+02    0.47500E-06   -0.37924E-06  2208   0.574E-03
   1 F= -.35169064E+02 E0= -.35169064E+02  d E =-.162403E-32
  in kB      49.34069    49.34069    49.96241     0.00000     0.00000    -0.00000
  external pressure =       49.55 kB  Pullay stress =        0.00 kB
